# A search for hops corrected by DFT for S3: MnAsTe4F

Its self-consistent runs
| Program | Functional | Cutoff (eV) | Cell | Å³/atom | k-points | Energy (eV) | Pressure (GPa) | Largest force (eV/Å) |
| --- | --- | --- | --- | --- | --- | --- | --- | --- |
| VASP | r2scan+rvv10 (spin, charge +1) | 600 | Mn8As8Te32F7 | 27.002 | 3 | −1106.66308 | −1.206 | 0.1984 |
| VASP | r2scan+rvv10 (spin, charge +1) | 600 | Mn8As8Te32F7 | 27.002 | 3 | −1106.67061 | −0.773 | 0.2153 |
| VASP | r2scan+rvv10 (spin, charge +1) | 600 | Mn8As8Te32F7 | 27.002 | 3 | −1106.70680 | −0.989 | 0.0772 |
| VASP | r2scan+rvv10 (spin, charge +1) | 600 | Mn8As8Te32F7 | 27.002 | 3 | −1106.54074 | −1.191 | 0.1690 |
| VASP | r2scan+rvv10 (spin, charge +1) | 600 | Mn8As8Te32F7 | 27.002 | 3 | −1106.55043 | −0.718 | 0.2656 |
| VASP | r2scan+rvv10 (spin, charge +1) | 600 | Mn8As8Te32F7 | 27.002 | 3 | −1106.58508 | −0.957 | 0.0742 |
| VASP | r2scan+rvv10 (spin, charge +1) | 600 | Mn8As8Te32F7 | 27.002 | 3 | −1106.30322 | −1.067 | 0.2467 |
| VASP | r2scan+rvv10 (spin, charge +1) | 600 | Mn8As8Te32F7 | 27.002 | 3 | −1106.26318 | −0.451 | 0.8837 |
| VASP | r2scan+rvv10 (spin, charge +1) | 600 | Mn8As8Te32F7 | 27.002 | 3 | −1106.35669 | −0.646 | 0.2477 |
| VASP | r2scan+rvv10 (spin, charge +1) | 600 | Mn8As8Te32F7 | 27.002 | 3 | −1106.32957 | −0.995 | 0.2063 |
| VASP | r2scan+rvv10 (spin, charge +1) | 600 | Mn8As8Te32F7 | 27.002 | 3 | −1106.38600 | −0.792 | 0.0609 |
| VASP | r2scan+rvv10 (spin, charge +1) | 600 | Mn8As8Te32F7 | 27.002 | 3 | −1106.39090 | −0.946 | 0.4428 |
| VASP | r2scan+rvv10 (spin, charge +1) | 600 | Mn8As8Te32F7 | 27.002 | 3 | −1106.41579 | −0.505 | 0.2845 |
| VASP | r2scan+rvv10 (spin, charge +1) | 600 | Mn8As8Te32F7 | 27.002 | 3 | −1106.43932 | −0.727 | 0.1327 |
